# Molecular dynamics: survival, melting and thermal motion: LuGa2W3, polymorph S4

LuGa2W3 is treated as an alloy, with no charges.

Heating polymorph S4 at 20 K/ps and zero pressure in the learned potential (288 atoms, classical nuclei, and no surface, so a crystal superheats); ± is the standard error over runs, or half the step between readings if larger
run   mean order stays under 0.25 (K)  all atoms flow (K)  run ended (K)
1     3024                             3024                3183, flowing
2     3024                             3024                3183, flowing
3     3024                             3064                3223, flowing
mean  3024 ± 20                        3037 ± 20

The melt less the crystal, both at 2110 K; ± is from five blocks of 8 ps in all, doubled for their correlation, and leaves out slower swings of the melt, which may not have settled in so short a run
enthalpy, the heat of melting (meV/atom)  324 ± 19
change of volume (Å³/atom)                1.59 ± 0.12

A slab of the crystal beside its melt, which began as a third of the box, 40 ps at each temperature after 4 ps of settling; the rise is between the run's first and last 6 ps, so it misses what melted sooner and can be small where the slab has gone; ± is from the enthalpy's scatter, allowing for its correlation; only growth shows that a run is below the melting point, since a slab can stand this long above it
T (K)  enthalpy's rise (% of the heat of melting)  slab's atoms still in place, steadiest element (%)  melt on the lattice (%)
1690   -5 ± 2                                      100                                                 27 to 28
1900   2 ± 2                                       91                                                  25 to 20
2120   5 ± 3                                       84                                                  21 to 20
2330   7 ± 3                                       84                                                  25 to 20
2540   19 ± 4                                      51                                                  12 to 4
2750   28 ± 4                                      3                                                   5 to 5

Fixed temperatures, 50 ps each; ± is from five blocks; the enthalpy is from the crystal at rest; order is 1 at rest, and falls to 0 in a liquid but also where whole layers slide or groups turn; moves are over the last 40 ps, after settling; relaxed is the last frame at 0 K against the start
T set (K)  found (K)  enthalpy (meV/atom)  V (Å³/atom)     mean order  elements' order  atoms beyond 2 Å, 6 Å (%)  relaxed (meV/atom)
300        298        74.0 ± 0.4           17.373 ± 0.005  0.98        0.97 to 0.99     0, 0                       -3.7
750        760        198.0 ± 0.8          17.553 ± 0.004  0.96        0.94 to 0.97     0, 0                       -3.7
1225       1224       328.4 ± 1.5          17.804 ± 0.005  0.93        0.90 to 0.95     0, 0                       -3.7
1700       1683       461.3 ± 1.5          18.054 ± 0.018  0.91        0.87 to 0.93     0, 0                       -3.7
2150       2150       605.0 ± 8.3          18.371 ± 0.023  0.86        0.81 to 0.89     0, 0                       -3.7

Straight lines through the runs set at 300, 750, 1225, 1700 and 2150 K, against the temperatures found
volume expansion (10⁻⁶/K)  30 ± 1
heat capacity (k/atom)     3.32 ± 0.05

Motion with no defects put in: the thermal factor B at 300 K, which is 8π² times an atom's variance along one direction, among those that kept to one site; and the moves from start to end of 40 ps at 2150 K; D is an upper limit where under two atoms went 6 Å
element  B (Å²)       atoms in B  atoms beyond 2 Å  beyond 6 Å  D (cm²/s)
Ga       0.45 ± 0.01  96          0 of 96           0           not resolved
Lu       0.38 ± 0.01  48          0 of 48           0           not resolved
W        0.18 ± 0.01  144         0 of 144          0           not resolved

Wall time and hardware
Molecular dynamics (heating, beside the melt, fixed temperatures) in the learned potential, 288 to 864 atoms, 343739 configurations: 1909 s on one NVIDIA H100 shared with up to 1 other run
